# The defects' optical transitions: Tb2H5Cl, polymorph S1

The nominal charges in Tb2H5Cl are Tb +3, H -1 and Cl -1.

Light moves an electron faster than the atoms can follow. So a defect absorbs at its level's distance from a band plus the energy by which its new charge then relaxes, and emits at that distance less the relaxation of its old one. Each of those relaxation energies needs one charge calculated with the atoms where the other charge had left them.

The supercell of 96 atoms, the settings of VASP's r²SCAN+rVV10, the formation energy and the crystal's chemical potentials are those of the native point defects. There the perfect cell's energy was −1121.1980 eV, and HSE06's band edges gave E_v = 2.475 eV and a gap of 1.01 eV.

In such a cell the atoms screen the old charge q′, and only the electrons screen the new one, q. A unit charge's images cost 0.2573 eV with the electronic permittivity (the mean over directions of the one that DFT gave for the dielectric response, with principal values of 5.52, 5.52 and 5.52) and 0.1236 eV with the static one, so the relaxed atoms hold a charge p = −q′(1 − 0.1236/0.2573). After Gake, Kumagai, Freysoldt and Oba, the correction is then the old charge's own, less 0.2573(q′ + p)², plus 0.2573(q + p)², less (q + p)C + (q − q′)C′. C is the constant by which the sudden change of potential at the far atoms differs from a point charge's, and C′ is the old charge's such constant, from its table. That point charge is put on the atom with the largest share of the orbital, if that is over a quarter, and otherwise on the defect. A transition's error bar has those two constants' scatter and the two states' change with k. Levels in the gap were taken with common defects first. The list needn't be complete, and some of its defects may be rare.

## The Cl vacancy (+1/0)

Among the native defects, the two relaxed states gave these values.

| State | E_defect − E_perfect (eV) | Far atoms' constant (V) | E_corr (eV) | E_f against the pure elements, at E_F = 0 (eV) |
|---|---|---|---|---|
| Cl vacancy at +1 | 7.027 | 0.130 | −0.006 | 3.55 |
| Cl vacancy at 0 | 10.390 | 0.000 | 0.000 | 4.44 |

At charge +1, with the atoms of charge 0, VASP ended with these iterations and levels, in eV.

```
       N       E                     dE             d eps       ncg     rms          rms(c)
...
DAV:   2    -0.111399814970E+04   -0.54657E-01   -0.21411E+00   400   0.323E+00    0.348E+00
DAV:   3    -0.111386729225E+04    0.13086E+00   -0.31629E-01   440   0.158E+00    0.230E+00
DAV:   4    -0.111386641424E+04    0.87802E-03   -0.47936E-01   432   0.158E+00    0.135E+00
DAV:   5    -0.111386382664E+04    0.25876E-02   -0.10740E-01   408   0.796E-01    0.815E-01
DAV:   6    -0.111386446059E+04   -0.63395E-03   -0.12836E-02   400   0.284E-01    0.248E-01
DAV:   7    -0.111386450786E+04   -0.47275E-04   -0.11170E-03   312   0.793E-02
   1 F= -.11138645E+04 E0= -.11138645E+04  d E =-.431689E-27

  free  energy   TOTEN  =     -1113.86450786 eV
  energy  without entropy=    -1113.86450786  energy(sigma->0) =    -1113.86450786

 k-point     1 :       0.2300   -0.1880    0.0830
  band No.  band energies     occupation
    171       0.2809      2.00000
    172       0.3337      2.00000
    173       0.7292      2.00000
    174       0.8509      2.00000
    175       1.2561      2.00000
    176       1.8791      2.00000
    177       2.9486      0.00000
    178       3.6672      0.00000
    179       3.7958      0.00000
    180       4.3911      0.00000
    181       4.4928      0.00000
    182       4.6061      0.00000
```

This single point took 56 s of wall time on 16 CPU cores. Its potentials at the atoms were these, and are compared with those of the old charge's relaxed cell. Its atoms are H 1 to 60, Cl 61 to 71 and Tb 72 to 95.

```
       1 -35.1651       2 -34.9803       3 -34.6368       4 -34.8729       5 -34.8499
       6 -34.8128       7 -35.2215       8 -34.7917       9 -35.2067      10 -35.3262
      11 -35.2652      12 -34.8959      13 -34.6780      14 -34.8793      15 -34.8646
      16 -34.8420      17 -35.2850      18 -34.7316      19 -35.1910      20 -35.6041
      21 -35.0552      22 -34.9619      23 -34.6961      24 -34.9336      25 -34.8150
      26 -34.8503      27 -35.3168      28 -34.7547      29 -35.2855      30 -35.4799
      31 -35.2667      32 -34.9922      33 -34.7121      34 -34.8829      35 -34.8275
      36 -34.8661      37 -35.8420      38 -34.7793      39 -35.5016      40 -35.9499
      41 -35.3480      42 -35.0329      43 -34.7030      44 -34.9392      45 -34.8461
      46 -34.8933      47 -35.4568      48 -34.7662      49 -35.5297      50 -35.8868
      51 -35.2349      52 -34.9814      53 -34.6542      54 -34.9028      55 -34.9223
      56 -34.8972      57 -35.4360      58 -34.7544      59 -35.3751      60 -35.7490
      61 -96.3710      62 -96.8655      63 -96.3536      64 -97.0328      65 -96.3597
      66 -96.9654      67 -96.4513      68 -96.4686      69 -97.1536      70 -96.4582
      71 -97.2138      72 -40.6618      73 -40.3291      74 -41.0731      75 -40.3949
      76 -40.6791      77 -40.3431      78 -40.9859      79 -40.3954      80 -40.6707
      81 -40.3550      82 -41.0353      83 -40.4255      84 -40.8483      85 -40.3804
      86 -41.5007      87 -40.4287      88 -40.7202      89 -40.3651      90 -41.5135
      91 -40.4340      92 -40.7407      93 -40.3590      94 -41.4238      95 -40.4103
```

Here p = 0.000, and C = 0.001 V with a scatter of 0.145 V, so the correction is 0.000 − 0.2573 × (0.000)² + 0.2573 × (1.000)² − (1.000)(0.001) − (+1)(0.000) = +0.256 eV. Charge +1 then relaxes by (−1113.8645 + (0.256)) − (−1114.1713 + (−0.006)) = 0.57 eV.

At charge 0, with the atoms of charge +1, VASP ended with these iterations and levels, in eV.

```
       N       E                     dE             d eps       ncg     rms          rms(c)
...
DAV:  15    -0.111065685703E+04    0.10786E-01   -0.48211E-02   864   0.722E-01    0.808E-01
DAV:  16    -0.111066153542E+04   -0.46784E-02   -0.57515E-02   832   0.537E-01    0.978E-01
DAV:  17    -0.111065871894E+04    0.28165E-02   -0.11307E-02   808   0.245E-01    0.530E-01
DAV:  18    -0.111065872726E+04   -0.83251E-05   -0.20876E-03   672   0.121E-01    0.501E-01
DAV:  19    -0.111065762611E+04    0.11011E-02   -0.63441E-03   752   0.190E-01    0.112E-01
DAV:  20    -0.111065758003E+04    0.46083E-04   -0.10546E-03   688   0.136E-01
   1 F= -.11106576E+04 E0= -.11106576E+04  d E =-.255268E-14  mag=     1.0000

  free  energy   TOTEN  =     -1110.65758003 eV
  energy  without entropy=    -1110.65758003  energy(sigma->0) =    -1110.65758003

 spin component 1
 k-point     1 :       0.2300   -0.1880    0.0830
  band No.  band energies     occupation
    172       0.2002      1.00000
    173       0.5933      1.00000
    174       0.8110      1.00000
    175       1.3315      1.00000
    176       1.7107      1.00000
    177       3.5234      1.00000
    178       3.7394      0.00000
    179       3.8498      0.00000
    180       4.4927      0.00000
    181       4.5788      0.00000
    182       4.6388      0.00000
    183       4.6879      0.00000
 spin component 2
 k-point     1 :       0.2300   -0.1880    0.0830
  band No.  band energies     occupation
    171       0.0882      1.00000
    172       0.2121      1.00000
    173       0.6073      1.00000
    174       0.8174      1.00000
    175       1.3403      1.00000
    176       1.7196      1.00000
    177       3.6801      0.00000
    178       3.8645      0.00000
    179       4.1769      0.00000
    180       4.5179      0.00000
    181       4.6078      0.00000
    182       4.6739      0.00000
```

This single point took 2 min of wall time on 16 CPU cores. Its potentials at the atoms were these, and are compared with those of the old charge's relaxed cell. Its atoms are H 1 to 60, Cl 61 to 71 and Tb 72 to 95.

```
       1 -35.0862       2 -35.0342       3 -35.0120       4 -35.1762       5 -35.1001
       6 -34.9885       7 -34.9482       8 -35.1860       9 -35.0359      10 -35.1503
      11 -35.0238      12 -34.9693      13 -35.0292      14 -35.0675      15 -35.1275
      16 -35.0791      17 -35.0537      18 -35.1034      19 -35.0808      20 -35.3428
      21 -35.2055      22 -34.9804      23 -35.0125      24 -35.0254      25 -35.1373
      26 -35.0627      27 -35.0900      28 -35.1192      29 -35.0224      30 -35.3155
      31 -34.9953      32 -34.9591      33 -35.0340      34 -35.2366      35 -35.1672
      36 -35.0256      37 -34.6751      38 -35.2174      39 -35.0977      40 -35.0968
      41 -35.0237      42 -34.9478      43 -35.0575      44 -35.0485      45 -35.1305
      46 -35.0341      47 -35.0655      48 -35.1298      49 -34.9935      50 -34.9825
      51 -35.1871      52 -34.9713      53 -35.0349      54 -35.1020      55 -35.1023
      56 -35.0324      57 -35.0077      58 -35.1462      59 -35.1365      60 -35.0462
      61 -96.7706      62 -96.8585      63 -96.7752      64 -96.8538      65 -96.7770
      66 -96.8173      67 -96.7997      68 -96.7992      69 -96.8266      70 -96.7938
      71 -96.8563      72 -40.6136      73 -40.7509      74 -40.8607      75 -40.6194
      76 -40.5725      77 -40.7745      78 -40.7842      79 -40.6161      80 -40.6089
      81 -40.7654      82 -40.7978      83 -40.6050      84 -40.5814      85 -40.7836
      86 -40.6697      87 -40.6107      88 -40.5965      89 -40.7664      90 -40.6844
      91 -40.6194      92 -40.5539      93 -40.7723      94 -40.6753      95 -40.6254
```

Here p = −0.520, and C = −0.099 V with a scatter of 0.190 V, so the correction is −0.006 − 0.2573 × (0.480)² + 0.2573 × (−0.520)² − (−0.520)(−0.099) − (−1)(0.130) = +0.082 eV. Charge 0 then relaxes by (−1110.6576 + (0.082)) − (−1110.8081 + (0.000)) = 0.23 eV. At these atoms the electron is spread widely enough to count as a band's, so the defect's own relaxation energy may be larger than this.

The level is the difference of the two formation energies, 4.44 − (3.55) = 0.89 eV above the valence band. A carrier spread out at the other charge's atoms, so the marked energies may be only bounds, with no band shape.

| The carrier comes from or goes to the | Zero-phonon line (eV) | Absorption (eV) | Emission (eV) | Width at 300 K (eV) |
|---|---|---|---|---|
| conduction band | 1.01 − 0.89 = 0.11 | 0.11 + 0.57 = 0.68 ± 0.19 | 0.11 − 0.23 = −0.12 ± 0.21 or less (so no light) |  |
| valence band | 0.89 | 0.89 + 0.23 = 1.13 ± 0.21 or more | 0.89 − 0.57 = 0.33 ± 0.19 |  |

## The Tb interstitial (+3/+2)

Among the native defects, the two relaxed states gave these values.

| State | E_defect − E_perfect (eV) | Far atoms' constant (V) | E_corr (eV) | E_f against the pure elements, at E_F = 0 (eV) |
|---|---|---|---|---|
| Tb interstitial at +3 | −41.953 | −0.225 | 1.787 | −1.77 |
| Tb interstitial at +2 | −38.133 | −0.233 | 0.960 | −1.25 |

At charge +3, with the atoms of charge +2, VASP ended with these iterations and levels, in eV.

```
       N       E                     dE             d eps       ncg     rms          rms(c)
...
DAV:   2    -0.116279437288E+04   -0.34493E-01   -0.48895E-01   448   0.155E+00    0.426E+00
DAV:   3    -0.116277458629E+04    0.19787E-01   -0.78172E-02   432   0.617E-01    0.117E+00
DAV:   4    -0.116277625326E+04   -0.16670E-02   -0.14687E-02   424   0.278E-01    0.310E-01
DAV:   5    -0.116277555175E+04    0.70152E-03   -0.18570E-03   360   0.936E-02    0.152E-01
DAV:   6    -0.116277528040E+04    0.27135E-03   -0.11615E-03   336   0.611E-02    0.543E-02
DAV:   7    -0.116277524904E+04    0.31352E-04   -0.46104E-05   232   0.190E-02
   1 F= -.11627752E+04 E0= -.11627752E+04  d E =-.504676E-16

  free  energy   TOTEN  =     -1162.77524904 eV
  energy  without entropy=    -1162.77524904  energy(sigma->0) =    -1162.77524904

 k-point     1 :       0.2300   -0.1880    0.0830
  band No.  band energies     occupation
    178       0.7097      2.00000
    179       0.7301      2.00000
    180       1.1538      2.00000
    181       1.5195      2.00000
    182       1.8328      2.00000
    183       2.1929      2.00000
    184       3.2799      0.00000
    185       4.0881      0.00000
    186       4.1534      0.00000
    187       4.3015      0.00000
    188       4.5049      0.00000
    189       5.0035      0.00000
```

This single point took 2 min of wall time on 16 CPU cores. Its potentials at the atoms were these, and are compared with those of the old charge's relaxed cell. Its atoms are H 1 to 60, Cl 61 to 72 and Tb 73 to 97.

```
       1 -34.2519       2 -34.2652       3 -34.6592       4 -34.3714       5 -34.3957
       6 -34.2096       7 -34.4243       8 -34.8919       9 -34.4961      10 -34.5989
      11 -34.2527      12 -34.1895      13 -34.5389      14 -34.2859      15 -34.3323
      16 -34.2341      17 -34.3721      18 -34.6706      19 -34.3902      20 -34.6644
      21 -34.3234      22 -34.1667      23 -34.4162      24 -34.2292      25 -34.5845
      26 -34.3129      27 -34.5906      28 -34.6421      29 -34.2425      30 -34.8302
      31 -34.3231      32 -34.2085      33 -34.4917      34 -34.3367      35 -34.6028
      36 -34.2932      37 -34.6307      38 -34.7257      39 -34.3562      40 -34.8196
      41 -34.3352      42 -34.2724      43 -34.6555      44 -34.2993      45 -34.8692
      46 -34.3601      47 -34.6116      48 -34.8623      49 -34.4845      50 -34.8678
      51 -34.2591      52 -34.3269      53 -34.7045      54 -34.3922      55 -34.4117
      56 -34.2170      57 -34.4171      58 -34.9394      59 -34.7878      60 -34.6147
      61 -97.8844      62 -96.2995      63 -96.3112      64 -96.1312      65 -96.1581
      66 -97.8952      67 -96.3217      68 -97.8379      69 -97.9372      70 -98.0150
      71 -98.0759      72 -96.2805      73 -39.7757      74 -40.2622      75 -40.3895
      76 -39.8787      77 -39.7533      78 -40.1526      79 -40.1878      80 -39.8158
      81 -39.8541      82 -40.4485      83 -40.1011      84 -39.7820      85 -39.8566
      86 -40.4250      87 -40.1958      88 -39.7995      89 -39.8766      90 -40.7869
      91 -40.3966      92 -39.8778      93 -39.7729      94 -40.2440      95 -40.7276
      96 -39.9071      97 -43.1809
```

Here p = −1.039, and C = 0.029 V with a scatter of 0.070 V, so the correction is 0.960 − 0.2573 × (0.961)² + 0.2573 × (1.961)² − (1.961)(0.029) − (+1)(−0.233) = +1.889 eV. Charge +3 then relaxes by (−1162.7752 + (1.889)) − (−1163.1515 + (1.787)) = 0.48 eV.

At charge +2, with the atoms of charge +3, VASP ended with these iterations and levels, in eV.

```
       N       E                     dE             d eps       ncg     rms          rms(c)
...
DAV:  17    -0.115909327836E+04   -0.19909E-02   -0.33206E-02   848   0.390E-01    0.781E-01
DAV:  18    -0.115909246222E+04    0.81615E-03   -0.15931E-02   856   0.244E-01    0.531E-01
DAV:  19    -0.115909224793E+04    0.21429E-03   -0.10594E-03   712   0.782E-02    0.365E-01
DAV:  20    -0.115909252003E+04   -0.27210E-03   -0.13072E-03   728   0.902E-02    0.153E-01
DAV:  21    -0.115909273717E+04   -0.21714E-03   -0.63988E-04   624   0.612E-02    0.165E-01
DAV:  22    -0.115909271027E+04    0.26897E-04   -0.23612E-04   520   0.427E-02
   1 F= -.11590927E+04 E0= -.11590897E+04  d E =-.601429E-02  mag=     1.0000

  free  energy   TOTEN  =     -1159.09271027 eV
  energy  without entropy=    -1159.08669598  energy(sigma->0) =    -1159.08970313

 spin component 1
 k-point     1 :       0.2300   -0.1880    0.0830
  band No.  band energies     occupation
    179       0.6301      1.00000
    180       1.0273      1.00000
    181       1.3782      1.00000
    182       1.7224      1.00000
    183       2.0745      1.00000
    184       4.0776      0.86903
    185       4.1094      0.13097
    186       4.3532      0.00000
    187       4.7721      0.00000
    188       4.8472      0.00000
    189       5.0307      0.00000
    190       5.0531      0.00000
 spin component 2
 k-point     1 :       0.2300   -0.1880    0.0830
  band No.  band energies     occupation
    178       0.6144      1.00000
    179       0.6396      1.00000
    180       1.0398      1.00000
    181       1.3851      1.00000
    182       1.7293      1.00000
    183       2.0825      1.00000
    184       4.1570      0.00000
    185       4.3700      0.00000
    186       4.5343      0.00000
    187       4.8283      0.00000
    188       4.9290      0.00000
    189       5.0690      0.00000
```

This single point took 2 min of wall time on 16 CPU cores. Its potentials at the atoms were these, and are compared with those of the old charge's relaxed cell. Its atoms are H 1 to 60, Cl 61 to 72 and Tb 73 to 97.

```
       1 -34.4016       2 -34.4272       3 -34.6121       4 -34.4465       5 -34.5554
       6 -34.4068       7 -34.6650       8 -34.7909       9 -34.6377      10 -34.7406
      11 -34.5204      12 -34.4065      13 -34.6414      14 -34.3789      15 -34.4456
      16 -34.3620      17 -34.6373      18 -34.7537      19 -34.6143      20 -34.9576
      21 -34.5141      22 -34.3336      23 -34.6243      24 -34.4126      25 -34.5916
      26 -34.4547      27 -34.6444      28 -34.8319      29 -34.4595      30 -34.8791
      31 -34.4127      32 -34.4124      33 -34.6397      34 -34.4953      35 -34.6086
      36 -34.4595      37 -34.6474      38 -34.8195      39 -34.5784      40 -34.8019
      41 -34.3492      42 -34.4128      43 -34.6095      44 -34.3531      45 -34.8420
      46 -34.4234      47 -34.6296      48 -34.7757      49 -34.6113      50 -34.6751
      51 -34.4716      52 -34.4515      53 -34.6014      54 -34.3759      55 -34.5778
      56 -34.3959      57 -34.6482      58 -34.7201      59 -34.9116      60 -34.7773
      61 -97.5038      62 -96.4317      63 -96.3901      64 -96.3200      65 -96.3128
      66 -97.5462      67 -96.4064      68 -97.4838      69 -97.5370      70 -97.6265
      71 -97.6330      72 -96.4104      73 -39.9324      74 -40.3402      75 -40.4117
      76 -39.8708      77 -39.9404      78 -40.3259      79 -40.3501      80 -39.9137
      81 -39.9162      82 -40.3889      83 -40.3360      84 -39.9044      85 -39.9212
      86 -40.3784      87 -40.3562      88 -39.9070      89 -39.8923      90 -40.3934
      91 -40.4191      92 -39.8656      93 -39.9257      94 -40.3410      95 -40.4375
      96 -39.8515      97 -41.6712
```

Here p = −1.559, and C = −0.118 V with a scatter of 0.159 V, so the correction is 1.787 − 0.2573 × (1.441)² + 0.2573 × (0.441)² − (0.441)(−0.118) − (−1)(−0.225) = +1.130 eV. Charge +2 then relaxes by (−1159.0897 + (1.130)) − (−1159.3309 + (0.960)) = 0.41 eV. At these atoms the electron is spread widely enough to count as a band's, so the defect's own relaxation energy may be larger than this.

The level is the difference of the two formation energies, −1.25 − (−1.77) = 0.52 eV above the valence band. A carrier spread out at the other charge's atoms, so the marked energies may be only bounds, with no band shape.

| The carrier comes from or goes to the | Zero-phonon line (eV) | Absorption (eV) | Emission (eV) | Width at 300 K (eV) |
|---|---|---|---|---|
| conduction band | 1.01 − 0.52 = 0.49 | 0.49 + 0.48 = 0.96 ± 0.19 | 0.49 − 0.41 = 0.08 ± 0.17 or less |  |
| valence band | 0.52 | 0.52 + 0.41 = 0.93 ± 0.17 or more | 0.52 − 0.48 = 0.04 ± 0.19 |  |

## The Tb vacancy (−2/−3)

Among the native defects, the two relaxed states gave these values.

| State | E_defect − E_perfect (eV) | Far atoms' constant (V) | E_corr (eV) | E_f against the pure elements, at E_F = 0 (eV) |
|---|---|---|---|---|
| Tb vacancy at −2 | 44.391 | 0.235 | 0.965 | 9.43 |
| Tb vacancy at −3 | 46.601 | 0.179 | 1.649 | 9.85 |

At charge −2, with the atoms of charge −3, VASP ended with these iterations and levels, in eV.

```
       N       E                     dE             d eps       ncg     rms          rms(c)
...
DAV:  13    -0.107635544061E+04    0.44450E-01   -0.29685E-01   848   0.108E+00    0.159E+00
DAV:  14    -0.107636319775E+04   -0.77571E-02   -0.46946E-02   840   0.523E-01    0.130E+00
DAV:  15    -0.107635881792E+04    0.43798E-02   -0.87272E-03  1040   0.313E-01    0.313E-01
DAV:  16    -0.107635862485E+04    0.19307E-03   -0.17053E-02  1024   0.352E-01    0.396E-01
DAV:  17    -0.107635819937E+04    0.42549E-03   -0.49715E-03   784   0.177E-01    0.235E-01
DAV:  18    -0.107635815314E+04    0.46227E-04   -0.16972E-03   704   0.869E-02
   1 F= -.10763582E+04 E0= -.10763582E+04  d E =-.504005E-13  mag=     1.0000

  free  energy   TOTEN  =     -1076.35815314 eV
  energy  without entropy=    -1076.35815314  energy(sigma->0) =    -1076.35815314

 spin component 1
 k-point     1 :       0.2300   -0.1880    0.0830
  band No.  band energies     occupation
    172       0.5736      1.00000
    173       0.7373      1.00000
    174       0.8752      1.00000
    175       1.0732      1.00000
    176       1.2956      1.00000
    177       1.5089      1.00000
    178       3.6446      0.00000
    179       3.7251      0.00000
    180       4.3899      0.00000
    181       4.4108      0.00000
    182       4.5432      0.00000
    183       4.5675      0.00000
 spin component 2
 k-point     1 :       0.2300   -0.1880    0.0830
  band No.  band energies     occupation
    171       0.4835      1.00000
    172       0.6124      1.00000
    173       0.8181      1.00000
    174       0.9886      1.00000
    175       1.1612      1.00000
    176       1.3713      1.00000
    177       1.6841      0.00000
    178       3.6524      0.00000
    179       3.7364      0.00000
    180       4.4005      0.00000
    181       4.4221      0.00000
    182       4.5507      0.00000
```

This single point took 2 min of wall time on 16 CPU cores. Its potentials at the atoms were these, and are compared with those of the old charge's relaxed cell. Its atoms are H 1 to 60, Cl 61 to 72 and Tb 73 to 95.

```
       1 -35.0681       2 -35.1877       3 -35.4808       4 -35.5789       5 -35.6184
       6 -35.4298       7 -35.5921       8 -35.6965       9 -35.2427      10 -35.0684
      11 -35.2924      12 -35.3435      13 -35.5080      14 -35.5765      15 -35.6004
      16 -35.5412      17 -35.3621      18 -35.6162      19 -35.4115      20 -35.4688
      21 -35.2033      22 -35.2810      23 -35.5156      24 -35.6608      25 -35.5926
      26 -35.4410      27 -34.8806      28 -35.6459      29 -35.3805      30 -34.4813
      31 -35.1800      32 -35.3173      33 -35.5128      34 -35.5893      35 -35.5517
      36 -35.3539      37 -34.8256      38 -35.6752      39 -35.3856      40 -34.4946
      41 -35.1396      42 -35.1412      43 -35.4928      44 -35.5362      45 -35.5549
      46 -35.3484      47 -34.9510      48 -35.6494      49 -35.1729      50 -34.0049
      51 -35.0296      52 -35.1739      53 -35.5011      54 -35.6146      55 -35.6409
      56 -35.4533      57 -35.5894      58 -35.6165      59 -34.2290      60 -35.0290
      61 -97.1166      62 -96.6284      63 -97.1472      64 -96.3910      65 -97.1977
      66 -95.7052      67 -97.1492      68 -95.6622      69 -97.1173      70 -95.6581
      71 -97.0923      72 -96.6012      73 -40.8350      74 -41.1889      75 -40.2882
      76 -41.0536      77 -40.6520      78 -41.1659      79 -40.5811      80 -41.0332
      81 -40.5368      82 -41.1460      83 -40.4719      84 -41.0606      85 -40.5016
      86 -41.1528      87 -40.5689      88 -41.0253      89 -40.6186      90 -41.1511
      91 -40.2726      92 -41.0622      93 -40.8211      94 -41.1868      95 -40.9782
```

Here p = 1.559, and C = 0.141 V with a scatter of 0.162 V, so the correction is 1.649 − 0.2573 × (−1.441)² + 0.2573 × (−0.441)² − (−0.441)(0.141) − (+1)(0.179) = +1.048 eV. Charge −2 then relaxes by (−1076.3582 + (1.048)) − (−1076.8066 + (0.965)) = 0.53 eV. At these atoms the hole is spread widely enough to count as a band's, so the defect's own relaxation energy may be larger than this.

At charge −3, with the atoms of charge −2, VASP ended with these iterations and levels, in eV.

```
       N       E                     dE             d eps       ncg     rms          rms(c)
...
DAV:   7    -0.107372754486E+04    0.11168E-01   -0.29300E-01   472   0.923E-01    0.570E-01
DAV:   8    -0.107373333545E+04   -0.57906E-02   -0.40437E-02   408   0.387E-01    0.419E-01
DAV:   9    -0.107372787545E+04    0.54600E-02   -0.88170E-03   424   0.262E-01    0.280E-01
DAV:  10    -0.107372506227E+04    0.28132E-02   -0.15252E-02   464   0.268E-01    0.163E-01
DAV:  11    -0.107372483798E+04    0.22429E-03   -0.45724E-03   384   0.132E-01    0.139E-01
DAV:  12    -0.107372483552E+04    0.24572E-05   -0.66640E-04   264   0.536E-02
   1 F= -.10737248E+04 E0= -.10737248E+04  d E =-.280327E-13

  free  energy   TOTEN  =     -1073.72483552 eV
  energy  without entropy=    -1073.72483552  energy(sigma->0) =    -1073.72483552

 k-point     1 :       0.2300   -0.1880    0.0830
  band No.  band energies     occupation
    172       0.8260      2.00000
    173       1.0172      2.00000
    174       1.1504      2.00000
    175       1.3802      2.00000
    176       1.7220      2.00000
    177       3.1779      2.00000
    178       3.4273      0.00000
    179       3.5265      0.00000
    180       4.2542      0.00000
    181       4.2760      0.00000
    182       4.3683      0.00000
    183       4.4536      0.00000
```

This single point took 2 min of wall time on 16 CPU cores. Its potentials at the atoms were these, and are compared with those of the old charge's relaxed cell. Its atoms are H 1 to 60, Cl 61 to 72 and Tb 73 to 95.

```
       1 -35.0639       2 -35.1540       3 -35.7601       4 -35.7831       5 -35.8480
       6 -35.4866       7 -34.7404       8 -36.0248       9 -34.7979      10 -34.7042
      11 -35.1366      12 -35.2502      13 -35.8165      14 -35.7914      15 -35.8389
      16 -35.4980      17 -34.7254      18 -35.9780      19 -35.0216      20 -34.4465
      21 -35.1003      22 -35.2274      23 -35.7962      24 -35.8129      25 -35.8563
      26 -35.4575      27 -33.9876      28 -35.9921      29 -34.9827      30 -33.5540
      31 -35.1217      32 -35.3236      33 -35.7678      34 -35.7598      35 -35.8251
      36 -35.4285      37 -34.0609      38 -36.0061      39 -35.0195      40 -33.5228
      41 -34.9572      42 -35.1288      43 -35.7673      44 -35.7374      45 -35.8057
      46 -35.4072      47 -34.1687      48 -35.9563      49 -34.7881      50 -33.0239
      51 -35.1054      52 -35.1461      53 -35.7915      54 -35.8111      55 -35.8118
      56 -35.5003      57 -34.6617      58 -35.9944      59 -33.9728      60 -34.6927
      61 -97.4917      62 -96.4906      63 -97.5333      64 -96.2942      65 -97.5687
      66 -95.3917      67 -97.5273      68 -95.3993      69 -97.4822      70 -95.3271
      71 -97.4418      72 -96.4681      73 -40.6007      74 -41.5357      75 -39.6996
      76 -41.1855      77 -40.5749      78 -41.5398      79 -40.1763      80 -41.2081
      81 -40.4127      82 -41.5184      83 -40.2244      84 -41.1922      85 -40.3935
      86 -41.5079      87 -40.1861      88 -41.1828      89 -40.3700      90 -41.5021
      91 -39.6746      92 -41.1791      93 -40.6085      94 -41.5279      95 -41.1609
```

Here p = 1.039, and C = −0.083 V with a scatter of 0.096 V, so the correction is 0.965 − 0.2573 × (−0.961)² + 0.2573 × (−1.961)² − (−1.961)(−0.083) − (−1)(0.235) = +1.790 eV. Charge −3 then relaxes by (−1073.7248 + (1.790)) − (−1074.5967 + (1.649)) = 1.01 eV. At these atoms the electron is spread widely enough to count as a band's, so the defect's own relaxation energy may be larger than this.

The level is the difference of the two formation energies, 9.85 − (9.43) = 0.42 eV above the valence band. Charge −2 is never the lowest, so it is metastable. Charge −3 is never the lowest, so it is metastable. A carrier spread out at the other charge's atoms, so the marked energies may be only bounds, with no band shape.

| The carrier comes from or goes to the | Zero-phonon line (eV) | Absorption (eV) | Emission (eV) | Width at 300 K (eV) |
|---|---|---|---|---|
| conduction band | 1.01 − 0.42 = 0.59 | 0.59 + 0.53 = 1.12 ± 0.41 or more | 0.59 − 1.01 = −0.43 ± 0.41 or less (so no light) |  |
| valence band | 0.42 | 0.42 + 1.01 = 1.43 ± 0.41 or more | 0.42 − 0.53 = −0.11 ± 0.41 or less (so no light) |  |

## Limits

Only two points fix each parabola, so a large change of structure is described roughly. No transition's strength was calculated, nor the rate at which it would pass without light, so these are where bands would lie and not how bright they would be. An absorption above the gap would be hidden by the crystal's own. The error bars leave out the cell's size and the functional. The 4f shell of Tb is in the core, so its own absorption and emission are left out.
